# Inelastic neutron scattering: Mg5Zn4O2F14, polymorph S87

The nominal charges in Mg5Zn4O2F14 are Mg +2, Zn +2, O -2 and F -1.

Inelastic neutron scattering of polymorph S87: peaks of a powder's coherent one-phonon spectrum at 20 K, from the learned potential's phonons, averaged over Q from 2 to 10 1/Å
A peak is a bin, 1.04 meV wide, that stands over three combined standard errors above the dip between it and any higher one. The search starts after the first bin that lies wholly above 0.1 THz, and at most the ten highest are listed.
| Energy (meV) | THz | S (fm² per meV and atom) | Standard error of S over ten batches of directions |
| --- | --- | --- | --- |
| 18.3 | 4.42 | 0.1104 | ±0.0026 |
| 24.5 | 5.93 | 0.0927 | ±0.0027 |
| 37.0 | 8.96 | 0.0552 | ±0.0016 |
| 45.4 | 10.97 | 0.0409 | ±0.0013 |
| 50.6 | 12.24 | 0.0444 | ±0.0011 |
| 53.7 | 12.99 | 0.0380 | ±0.0010 |
| 56.9 | 13.75 | 0.0344 | ±0.0004 |
| 63.1 | 15.26 | 0.0264 | ±0.0006 |
| 66.3 | 16.02 | 0.0259 | ±0.0004 |
| 69.4 | 16.78 | 0.0150 | ±0.0004 |

Limits and warnings
The bars cover the sampling alone. Incoherent scattering, absorption, scattering by several phonons and the modes' widths are left out, as is which Q and E an instrument can reach.
With the force constants interpolated between the supercell's own wave vectors, S87 has imaginary modes down to 0.40i THz, which are left out of any sum that meets them. At q = (13/24, 1/24, −1/4) in the conventional cell's reciprocal axes, interpolation gives 0.40i THz, and a supercell that holds that wave vector gives 0.94 THz. So that mode is an artefact of the interpolation. False softness tends to overstate the atoms' thermal motion, and makes other values that hang on the lowest modes less sure.
For Zn in S87 45% of the rms force isn't harmonic at 600 K, so that element's motion is rough from there.
No separate long-range electric term is added to the phonons, so the splitting of longitudinal from transverse optical modes is missing at Γ and rough near it.

Wall time and hardware
The phonons, the pair distributions and the neutron spectra together, in the learned potential, for S87 (50 atoms in the cell): 90 s on one H100 and 20 CPU cores, both shared with up to five other calculations.
